# Phonons of Li2SnBr6 in DFT: Li4Fe2SnBr14

Calculated with VASP (r²SCAN+rVV10) and phonopy.

## The displacements

| Run | Atom | Displacement (Å) | Energy above the undisplaced cell (meV) | Restoring force over displacement (eV/Å²) | Electronic steps |
| --- | --- | --- | --- | --- | --- |
| 1 | Li 1 | 0.0093 0.0000 0.0177 | 0.12 | 1.304 | 11 |
| 2 | Br 13 | −0.0173 −0.0100 0.0000 | 0.82 | 4.569 | 13 |
| 3 | Br 13 | 0.0093 0.0000 0.0177 | 1.10 | 5.343 | 13 |
| 4 | Sn 49 | 0.0093 0.0000 0.0177 | 2.31 | 11.554 | 13 |
| 5 | Br 13 | 0.0173 0.0100 0.0000 | 1.03 | 4.688 | 14 |
| 6 | Br 13 | −0.0093 0.0000 −0.0177 | 1.01 | 5.201 | 13 |
| 7 | Li 1 | −0.0093 0.0000 −0.0177 | 0.11 | 1.310 | 14 |
| 8 | Sn 49 | −0.0093 0.0000 −0.0177 | 2.31 | 11.546 | 14 |

## The run that the report quotes

```
DAV:   7    -0.730485921847E+03   -0.30423E-04   -0.34497E-04  6975   0.755E-02    0.750E-02
DAV:   8    -0.730485896747E+03    0.25100E-04   -0.10373E-05  4635   0.220E-02    0.256E-02
DAV:   9    -0.730485762540E+03    0.13421E-03   -0.33640E-05  5910   0.265E-02    0.307E-02
DAV:  10    -0.730485782374E+03   -0.19834E-04   -0.13453E-06  3345   0.109E-02    0.118E-02
DAV:  11    -0.730485786571E+03   -0.41972E-05   -0.10404E-06  3045   0.110E-02    0.290E-03
DAV:  12    -0.730485781724E+03    0.48479E-05   -0.10437E-06  3000   0.117E-02    0.260E-03
DAV:  13    -0.730485780829E+03    0.89477E-06   -0.67772E-07  2910   0.117E-02 
   1 F= -.73048578E+03 E0= -.73048578E+03  d E =-.231009E-22
```

```
  FREE ENERGIE OF THE ION-ELECTRON SYSTEM (eV)
  ---------------------------------------------------
  free  energy   TOTEN  =      -730.4857808288 eV

  energy  without entropy=     -730.4857808288  energy(sigma->0) =     -730.48578083
 POSITION                                       TOTAL-FORCE (eV/Angst)
 -----------------------------------------------------------------------------------
     -6.65291     -3.84106      0.00000         0.007750      0.000155     -0.008193
     -6.65291     -3.84106      6.33442         0.001448      0.000706      0.001724
     -9.97937      1.92053      0.00000        -0.008743      0.000711     -0.012747
     -9.97937      1.92053      6.33442        -0.000815      0.000063      0.001195
     -3.32646      1.92053      0.00000         0.007684      0.001317     -0.008142
     -3.32646      1.92053      6.33442        -0.000759      0.001434      0.001175
     -9.97937     -1.92053      0.00000        -0.008733     -0.000717     -0.012737
     -9.97937     -1.92053      6.33442        -0.000826     -0.000057      0.001176
     -3.32646     -1.92053      0.00000         0.007690     -0.001316     -0.008162
     -3.32646     -1.92053      6.33442        -0.000731     -0.001421      0.001207
     -6.65291      3.84106      0.00000         0.007755     -0.000154     -0.008184
     -6.65291      3.84106      6.33442         0.001467     -0.000727      0.001721
     -7.72722     -1.86076      4.82305        -0.003430     -0.005223     -0.002136
     -7.72722     -1.86076     11.15747        -0.003547     -0.002907      0.001601
     -1.07431     -1.86076      4.82305        -0.002150     -0.004393     -0.002402
     -1.07431     -1.86076     11.15747        -0.003515     -0.005180      0.003095
     -4.40077      3.90083      4.82305        -0.002793     -0.005126     -0.002176
     -4.40077      3.90083     11.15747         0.025642      0.034101      0.048595
      2.14862      0.00000      4.82305         0.005826     -0.000043     -0.003248
      2.14862      0.00000     11.15747         0.002003     -0.000018      0.003340
    -11.15721      0.00000      4.82305         0.005836      0.000006     -0.001997
    -11.15721      0.00000     11.15747        -0.001137      0.000018      0.018908
     -4.50430      0.00000      4.82305         0.005203      0.000076     -0.002000
     -4.50430      0.00000     11.15747         0.003764      0.000014      0.001941
     -1.07431      1.86076      4.82305        -0.002272      0.004467     -0.002448
     -1.07431      1.86076     11.15747        -0.003473      0.005121      0.003160
     -4.40077     -3.90083      4.82305        -0.002704      0.004876     -0.002100
     -4.40077     -3.90083     11.15747         0.025694     -0.034154      0.048634
     -7.72722      1.86076      4.82305        -0.003446      0.005330     -0.002161
     -7.72722      1.86076     11.15747        -0.003559      0.002947      0.001583
     -8.90506     -3.90083      1.51137         0.032374      0.046354      0.052654
     -8.90506     -3.90083      7.84579         0.002239      0.003397     -0.000442
    -12.23152      1.86076      1.51137         0.001505      0.003347      0.004805
    -12.23152      1.86076      7.84579         0.002799      0.004146     -0.000604
     -5.57860      1.86076      1.51137         0.001328      0.005517      0.003343
     -5.57860      1.86076      7.84579         0.001565      0.003373     -0.000409
    -15.45445      0.00000      1.51137        -0.008129     -0.000001      0.005174
    -15.45445      0.00000      7.84579        -0.004284     -0.000044     -0.001498
     -8.80153      0.00000      1.51137        -0.006282     -0.000011      0.003678
     -8.80153      0.00000      7.84579        -0.004874      0.000031     -0.000257
     -2.14862      0.00000      1.51137        -0.010582      0.000034      0.019995
     -2.14862      0.00000      7.84579        -0.004150     -0.000017     -0.000299
    -12.23152     -1.86076      1.51137         0.001571     -0.003487      0.004902
    -12.23152     -1.86076      7.84579         0.002705     -0.004039     -0.000681
     -5.57860     -1.86076      1.51137         0.001309     -0.005516      0.003307
     -5.57860     -1.86076      7.84579         0.001522     -0.003218     -0.000402
     -8.90506      3.90083      1.51137         0.032399     -0.046303      0.052648
     -8.90506      3.90083      7.84579         0.002274     -0.003556     -0.000434
      0.00930      0.00000      0.01771        -0.112468      0.000059     -0.201912
      0.00000      0.00000      6.33442        -0.001496     -0.000005      0.006379
    -13.30583      0.00000      0.00000         0.005696      0.000116     -0.011538
    -13.30583      0.00000      6.33442        -0.001437      0.000058      0.006161
     -6.65291      0.00000      0.00000         0.005740      0.000043     -0.011343
     -6.65291      0.00000      6.33442         0.003548     -0.000185      0.006553
 -----------------------------------------------------------------------------------
    total drift:                                0.000476      0.000079     -0.000082
```

## Frequencies at the wave vectors that the supercell holds, in THz

(0.500, 0.000, 0.000): 0.45 0.45 1.18 1.97 2.09 2.09 2.38 2.38 2.67 2.94 3.41 3.41 3.45 3.45 3.58 4.20 4.20 5.33 5.50 5.84 5.84 5.99 7.33 7.33 7.84 7.84 9.33

(0.167, −0.333, −0.333): 1.28 1.63 1.63 1.63 1.70 1.70 2.47 2.55 2.55 3.13 3.23 3.23 3.48 3.51 3.51 4.32 4.32 5.35 5.80 5.80 5.99 6.66 6.66 6.71 8.53 8.53 9.36

(0.333, 0.333, 0.333): 1.43 1.47 1.47 1.69 1.69 1.69 2.46 2.49 2.49 3.08 3.20 3.20 3.53 3.57 3.57 4.44 4.44 5.34 5.77 5.77 6.09 6.70 6.70 6.70 8.24 8.24 8.88

Further known sources of error: the PAW files or their frozen cores; the phonons' missing dipole–dipole term.
